# Powder patterns and thermal motion: NaZn6Cu6Ag5I24, polymorph S875

DFT here is VASP in r²SCAN+rVV10.

The nominal charges in NaZn6Cu6Ag5I24 are Na +1, Zn +2, Cu +1, Ag +1 and I -1.

Conventional cell of polymorph S875 at 300 K, from DFT's static cell and the learned potential's expansion by zero-point and thermal motion together
| Space group | a (Å) | b | c | α (°) | β | γ |
| --- | --- | --- | --- | --- | --- | --- |
| P1 | 10.315 | 11.338 | 13.423 | 81.0 | 88.1 | 64.3 |

Its highest X-ray peaks from 2θ = 3.1° to 70°, simulated for a wavelength of 1.5406 Å and lines 0.12° wide, each given by the reflection that adds the most at its top, and how far the learned potential's own cell would shift that
| h k l | d (Å) | 2θ (°) | Peak's height (highest = 100) | Shift in 2θ (°) |
| --- | --- | --- | --- | --- |
| 1 2 3 | 3.743 | 23.75 | 91 | 0.01 |
| 2 2 −2 | 3.573 | 24.90 | 100 | 0.05 |
| 2 3 2 | 3.327 | 26.78 | 72 | 0.01 |
| 0 1 4 | 3.305 | 26.96 | 62 | 0.03 |
| 0 4 4 | 2.179 | 41.41 | 51 | 0.00 |
| 5 3 −1 | 2.004 | 45.20 | 52 | 0.07 |

Mean square displacements in S875 at 300 K, in the learned potential (Å²)
| Na | Cu | Zn | Ag | I |
| --- | --- | --- | --- | --- |
| 0.0386 | 0.0345 | 0.0239 | 0.0403 | 0.0245 |

Limits and warnings
Texture, absorption, anomalous scattering and diffuse scattering are left out.
In S875 41% of the rms force at 300 K isn't harmonic, so its values at that temperature and above are rough.
No separate long-range electric term is added to the phonons, so the splitting of longitudinal from transverse optical modes is missing at Γ and rough near it.
